# A search for the first reaction for YbEu: Yb8Sm4Eu15

Its self-consistent runs, the preliminary ones and those for corrections included. Energies and band edges depend on the program, functional, cutoff and k-points. VASP's pressures are less well converged than its energies
| Program | Functional | Cutoff (eV) | Cell | Å³/atom | k-points | Energy (eV) | Pressure (GPa) | Largest force (eV/Å) |
| --- | --- | --- | --- | --- | --- | --- | --- | --- |
| VASP | r2scan+rvv10 (spin) | 500 | Yb1 | 33.391 | 16 | −34.68661 |  | 0.0000 |
| VASP | r2scan+rvv10 | 600 | Yb1 | 32.602 | 29 | −34.71670 | 0.051 | 0.0000 |
| VASP | r2scan+rvv10 (spin) | 500 | Yb1 | 32.602 | 56 | −34.68611 |  | 0.0000 |
| VASP | r2scan+rvv10 | 500 | Yb1 | 32.602 | 56 | −34.68611 |  | 0.0000 |
| VASP | r2scan+rvv10 | 600 | Yb1 | 32.602 | 120 | −34.71598 | −0.144 | 0.0000 |
| VASP | r2scan+rvv10 (spin) | 500 | Yb1H2 | 11.899 | 10 | −43.71236 |  | 0.0000 |
| VASP | r2scan+rvv10 (spin) | 600 | Yb1H2 | 11.580 | 16 | −43.72977 | −0.082 | 0.0000 |
| VASP | r2scan+rvv10 | 500 | Yb1H2 | 11.580 | 35 | −43.68717 |  | 0.0000 |
| VASP | r2scan+rvv10 (spin) | 500 | Yb1H2 | 11.580 | 35 | −43.70222 |  | 0.0000 |
| VASP | r2scan+rvv10 (spin) | 500 | Yb2H4 | 11.580 | 64 | −87.38463 |  | 0.0000 |
| VASP | r2scan+rvv10 (spin) | 500 | Yb1H2 | 11.580 | 44 | −43.69784 |  | 0.0000 |
| VASP | r2scan+rvv10 (spin) | 500 | Yb2H4 | 11.580 | 49 | −87.39669 |  | 0.0055 |
| VASP | r2scan+rvv10 (spin) | 600 | Yb1H2 | 11.580 | 120 | −43.72963 | −0.058 | 0.0000 |
| VASP | r2scan+rvv10 (spin) | 500 | Yb6Eu2 | 35.231 | 6 | −285.61979 |  | 0.0075 |
| VASP | r2scan+rvv10 (spin) | 600 | Yb6Eu2 | 34.132 | 9 | −285.77179 | −0.041 | 0.0069 |
| VASP | r2scan+rvv10 (spin) | 500 | Yb6Eu2 | 34.132 | 20 | −285.59460 |  | 0.0376 |
| VASP | r2scan+rvv10 (spin) | 500 | Yb6Eu2 | 34.132 | 20 | −285.56408 |  | 0.0148 |
| VASP | r2scan+rvv10 (spin) | 500 | Yb12Eu4 | 34.132 | 34 | −571.05606 |  | 0.0517 |
| VASP | r2scan+rvv10 (spin) | 500 | Yb6Eu2 | 34.132 | 28 | −285.56308 |  | 0.0061 |
| VASP | r2scan+rvv10 (spin) | 500 | Yb12Eu4 | 34.132 | 32 | −571.19071 |  | 0.0378 |
| VASP | r2scan+rvv10 (spin) | 500 | Yb12Eu4 | 34.132 | 32 | −571.15744 |  | 0.0647 |
| VASP | r2scan+rvv10 (spin) | 600 | Yb6Eu2 | 34.493 | 9 | −285.77481 | −0.043 | 0.0086 |
| VASP | r2scan+rvv10 (spin) | 600 | Yb12Eu4 | 34.132 | 32 | −571.55972 | 0.423 | 0.0378 |
| VASP | r2scan+rvv10 (spin) | 600 | Yb6Eu2 | 34.493 | 28 | −285.79582 | 0.026 | 0.0318 |
